# The removal of an element for S514: SrCuHg3Au2I12

Its self-consistent runs, the preliminary ones and those for corrections included. Energies and band edges depend on the cutoff and k-points, and different programs and functionals share no zero
| Program | Functional | Cutoff (eV) | Cell | Å³/atom | k-points | Energy (eV) | Pressure (GPa) | Largest force (eV/Å) |
| --- | --- | --- | --- | --- | --- | --- | --- | --- |
| VASP | r2scan+rvv10 (spin) | 500 | Sr1Hg3Au2I12 | 41.576 | 6 | −564.95466 |  | 0.2411 |
| VASP | r2scan+rvv10 | 600 | Sr1Hg3Au2I12 | 39.132 | 10 | −565.12203 | 0.002 | 0.0027 |
| VASP | r2scan+rvv10 | 600 | Sr1Hg3Au2I12 | 39.132 | 28 | −565.12152 | 0.000 | 0.0065 |
| VASP | r2scan+rvv10 (spin) | 500 | Sr1Hg3Au2I12 | 39.629 | 7 | −564.33402 |  | 0.4936 |
| VASP | r2scan+rvv10 (spin) | 600 | Sr1Hg3Au2I12 | 39.144 | 8 | −565.12232 | −0.007 | 0.0280 |
| VASP | r2scan+rvv10 (spin) | 600 | Sr1Hg3Au2I12 | 38.948 | 8 | −565.11353 | 0.054 | 0.1555 |
| VASP | r2scan+rvv10 | 600 | Sr1Hg3Au2I12 | 39.219 | 6 | −565.10433 | 0.006 | 0.0103 |
| VASP | r2scan+rvv10 | 600 | Sr1Hg3Au2I12 | 39.219 | 28 | −565.12084 | −0.008 | 0.0168 |
| VASP | r2scan+rvv10 | 600 | Sr1Hg3Au2I12 | 39.137 | 19 | −565.12171 | −0.006 | 0.0051 |
| VASP | r2scan+rvv10 (spin) | 500 | Au8I24 | 41.579 | 4 | −980.56794 |  | 0.1310 |
| VASP | r2scan+rvv10 | 600 | Au8I24 | 37.259 | 4 | −981.29786 | 0.022 | 0.0123 |
| VASP | r2scan+rvv10 | 600 | Au8I24 | 37.324 | 5 | −981.30516 | 0.012 | 0.0045 |
| VASP | r2scan+rvv10 | 600 | Au8I24 | 37.324 | 16 | −981.28578 | −0.012 | 0.0216 |
| VASP | r2scan+rvv10 | 600 | Au8I24 | 37.324 | 11 | −981.28675 | 0.067 | 0.0208 |
| VASP | r2scan+rvv10 (spin) | 500 | Au4I4 | 33.309 | 6 | −295.33720 |  | 0.1507 |
| VASP | r2scan+rvv10 | 600 | Au4I4 | 32.507 | 6 | −295.34032 | 0.026 | 0.0066 |
| VASP | r2scan+rvv10 | 600 | Au4I4 | 32.507 | 18 | −295.38504 | −0.119 | 0.0172 |
| VASP | r2scan+rvv10 (spin) | 500 | Hg2I4 | 42.155 | 9 | −196.68224 |  | 0.0675 |
| VASP | r2scan+rvv10 | 600 | Hg2I4 | 40.215 | 7 | −196.70059 | 0.029 | 0.0089 |
| VASP | r2scan+rvv10 | 600 | Hg2I4 | 40.231 | 7 | −196.70063 | 0.001 | 0.0014 |
| VASP | r2scan+rvv10 | 600 | Hg2I4 | 40.231 | 26 | −196.73687 | −0.087 | 0.0207 |
| VASP | r2scan+rvv10 (spin) | 500 | Sr4I8 | 43.413 | 6 | −296.23889 |  | 0.0494 |
| VASP | r2scan+rvv10 | 600 | Sr4I8 | 42.576 | 5 | −296.23438 | −0.005 | 0.0043 |
| VASP | r2scan+rvv10 | 600 | Sr4I8 | 42.576 | 15 | −296.26948 | −0.051 | 0.0083 |
| VASP | r2scan+rvv10 (spin) | 500 | Sr1Hg3Au2I12 | 51.948 | 5 | −564.13396 |  | 0.1949 |
| VASP | r2scan+rvv10 | 600 | Sr1Hg3Au2I12 | 41.715 | 5 | −564.74681 | −0.014 | 0.0222 |
| VASP | r2scan+rvv10 | 600 | Sr1Hg3Au2I12 | 41.779 | 6 | −564.72296 | 0.001 | 0.0104 |
| VASP | r2scan+rvv10 | 600 | Sr1Hg3Au2I12 | 41.779 | 28 | −564.76347 | −0.025 | 0.0204 |
| VASP | r2scan+rvv10 (spin) | 500 | Sr1Hg3Au2I12 | 39.137 | 6 | −565.05702 |  | 0.0146 |
| VASP | r2scan+rvv10 | 600 | Sr1Hg3Au2I12 | 39.199 | 6 | −565.10430 | 0.003 | 0.0082 |
| VASP | r2scan+rvv10 | 600 | Sr1Hg3Au2I12 | 39.199 | 28 | −565.12077 | −0.004 | 0.0172 |
| VASP | r2scan+rvv10 | 600 | Sr1Hg3Au2I12 | 39.137 | 19 | −565.12172 | −0.003 | 0.0029 |
